# Adsorption by DFT for Yb: Yb8Sm4Eu15

Its self-consistent runs, the preliminary ones and those for corrections included. Energies and band edges depend on the program, functional, cutoff and k-points. A gap that is reported also takes in k-points off these meshes. This build of our DFT code has its own zero of energy, so its totals and levels can't be compared with an earlier build's, and its gaps can differ too
| Program | Functional | Cutoff (eV) | Cell | Å³/atom | k-points | Energy (eV) | Band edges on its mesh (eV) | Pressure (GPa) | Largest force (eV/Å) |
| --- | --- | --- | --- | --- | --- | --- | --- | --- | --- |
| Our DFT code | r2scan+rvv10 | 500 | Yb2 | 33.365 | 24 | −2.20753 |  | 0.153 | 0.0000 |
| Our DFT code | r2scan+rvv10 | 500 | Yb2 | 33.719 | 120 | −2.21124 |  | 0.005 | 0.0000 |
| Our DFT code | r2scan+rvv10 | 500 | Yb2 | 33.738 | 222 | −2.21147 |  | −0.000 | 0.0000 |
| Our DFT code | r2scan+rvv10 | 500 | Yb4 | 68.418 | 14 | −3.22856 |  | 0.282 | 0.0141 |
| Our DFT code | r2scan+rvv10 | 500 | Yb12H1 | 63.155 | 10 | −26.56166 |  | 0.326 | 0.2099 |
| Our DFT code | r2scan+rvv10 | 500 | Yb12H1 | 63.155 | 4 | −26.57406 |  | 0.221 | 0.2028 |
| Our DFT code | r2scan+rvv10 | 500 | Yb12H1 | 63.155 | 4 | −26.58924 |  | 0.189 | 0.0287 |
| Our DFT code | r2scan+rvv10 | 500 | Yb12H1 | 63.155 | 10 | −26.58038 |  | 0.236 | 0.0754 |
| Our DFT code | r2scan+rvv10 | 500 | Yb12H1 | 63.155 | 7 | −26.28978 |  | −0.055 | 0.3389 |
| Our DFT code | r2scan+rvv10 | 500 | Yb12H1 | 63.155 | 7 | −26.55231 |  | 0.293 | 0.0845 |
| Our DFT code | r2scan+rvv10 | 500 | Yb12H1 | 63.155 | 8 | −26.54014 |  | 0.176 | 0.0285 |
| Our DFT code | r2scan+rvv10 | 500 | Yb12H1 | 63.155 | 25 | −26.53422 |  | 0.220 | 0.0746 |
| Our DFT code | r2scan+rvv10 | 500 | Yb12 | 68.418 | 8 | −9.69563 |  | 0.282 | 0.0125 |
| Our DFT code | r2scan+rvv10 | 500 | H2 | 975.000 | 1 | −31.79990 | −10.7817 0.1173 | 0.000 | 0.0065 |
